# The study of a defect for S8: In4TeCl16

Its self-consistent runs, the preliminary ones and those for corrections included. Energies and band edges depend on the cutoff and k-points, and different programs and functionals share no zero. A gap that is reported also takes in k-points off these meshes
| Program | Functional | Cutoff (eV) | Cell | Å³/atom | k-points | Energy (eV) | Band edges on its mesh (eV) | Pressure (GPa) | Largest force (eV/Å) |
| --- | --- | --- | --- | --- | --- | --- | --- | --- | --- |
| Our DFT code | r2scan+rvv10 | 500 | In8Te2Cl32 | 29.818 | 6 | −93568.44029 | 1.4233 4.8008 | 0.038 | 0.0282 |
| Our DFT code | r2scan+rvv10 | 500 | In8Te2Cl32 | 30.026 | 6 | −93568.44368 | 1.3574 4.7645 | 0.000 | 0.0015 |
| Our DFT code | r2scan+rvv10 | 500 | In8Te2Cl32 | 30.026 | 13 | −93568.44367 | 1.3574 4.7194 | 0.000 | 0.0015 |
| Our DFT code | r2scan (the frozen core as stored) | 500 | In8Te2Cl32 | 30.026 | 6 | −93608.32874 | 1.3563 4.7750 | 0.607 | 0.0426 |
| Our DFT code | r2scan (the frozen core as stored) | 500 | In8Te2Cl32 | 30.026 | 13 | −93608.32872 | 1.3563 4.7356 | 0.607 | 0.0426 |
| Our DFT code | r2scan (the frozen core as stored) | 500 | In8Te2Cl32 | 30.026 | 13 | −93608.32872 | 1.3563 4.7356 |  |  |
| Our DFT code | hse06 (the frozen core as stored) | 500 | In8Te2Cl32 | 30.026 | 4 | −93389.85832 | 0.9957 4.9867 |  |  |
| Our DFT code | r2scan (the frozen core as stored) | 500 | In8Te2Cl32 | 30.026 | 6 | −93608.32873 | 1.3563 4.7750 | 0.607 | 0.0426 |
| VASP | r2scan | 420 | In8Te2Cl32 | 30.026 | 6 | −475.66924 |  | 0.520 | 0.0481 |
| VASP | r2scan+rvv10 | 420 | In8Te2Cl32 | 30.026 | 6 | −465.37489 |  | −0.037 | 0.0250 |
| Our DFT code | r2scan | 500 | In8Te2Cl32 | 30.026 | 6 | −93608.44106 | 1.3618 4.7801 | 0.614 | 0.0384 |
| Our DFT code | r2scan | 500 | In8Te2Cl32 | 30.026 | 13 | −93608.44104 | 1.3618 4.7414 | 0.614 | 0.0384 |
| Our DFT code | r2scan | 500 | In8Te2Cl32 | 30.026 | 6 | −93608.44106 | 1.3618 4.7801 |  |  |
| VASP | r2scan+rvv10 | 420 | In1 | 26.256 | 183 | −22.21633 |  | −0.761 | 0.0000 |
| VASP | r2scan+rvv10 (spin) | 420 | O2 | 764.940 | 1 | −11.34130 |  | −0.025 | 1.5171 |
| VASP | r2scan+rvv10 | 420 | Te3 | 36.371 | 60 | −75.72237 |  | −0.573 | 0.0694 |
| Our DFT code | r2scan+rvv10 (spin) | 500 | In2Cl6 | 28.165 | 15 | −17728.25322 | 0.9954 5.1522 | −0.728 | 0.0250 |
| Our DFT code | r2scan+rvv10 | 500 | In2Cl6 | 26.301 | 10 | −17728.29350 | 1.7425 5.8696 | 0.010 | 0.0069 |
| Our DFT code | r2scan+rvv10 | 500 | In2Cl6 | 26.301 | 12 | −17728.29393 | 1.7433 5.8677 | −0.016 | 0.0052 |
| Our DFT code | r2scan+rvv10 | 500 | In2Cl6 | 26.301 | 63 | −17728.29417 | 1.7807 5.8677 | −0.016 | 0.0052 |
| Our DFT code | r2scan+rvv10 (spin) | 500 | Te8Cl32 | 33.565 | 6 | −90623.20196 | 0.4920 3.8502 | −1.043 | 0.1352 |
| Our DFT code | r2scan+rvv10 | 500 | Te8Cl32 | 29.206 | 4 | −90623.76589 | 1.8738 5.1319 | −0.034 | 0.0465 |
| Our DFT code | r2scan+rvv10 | 500 | Te8Cl32 | 29.169 | 4 | −90623.76732 | 1.8856 5.1493 | 0.003 | 0.0060 |
| Our DFT code | r2scan+rvv10 | 500 | Te8Cl32 | 29.169 | 15 | −90623.76731 | 1.8856 5.1230 | 0.003 | 0.0062 |
| Our DFT code | r2scan+rvv10 (spin) | 500 | Cl6Te1 | 30.307 | 10 | −13493.69002 | 0.2602 1.7802 | −0.896 | 0.0585 |
| Our DFT code | r2scan+rvv10 | 500 | Cl6Te1 | 27.548 | 6 | −13493.74983 | 1.1964 2.7422 | −0.137 | 0.0165 |
| Our DFT code | r2scan+rvv10 | 500 | Cl6Te1 | 27.010 | 10 | −13493.75372 | 1.4054 2.9347 | −0.001 | 0.0017 |
| Our DFT code | r2scan+rvv10 | 500 | Cl6Te1 | 27.010 | 40 | −13493.75393 | 1.4123 2.9347 | −0.001 | 0.0019 |
| Our DFT code | r2scan+rvv10 (spin) | 500 | Te2O6 | 11.588 | 17 | −17387.51196 | 7.7438 9.6350 | −4.531 | 0.2205 |
| Our DFT code | r2scan+rvv10 | 500 | Te2O6 | 11.387 | 13 | −17387.54613 | 8.0136 10.0602 | −0.143 | 0.0162 |
| Our DFT code | r2scan+rvv10 | 500 | Te2O6 | 11.387 | 49 | −17387.54665 | 8.0367 10.0601 | −0.141 | 0.0164 |

Its other runs
| Program | Run | Functional | Cutoff or basis | Atoms | k-mesh | Charge | Energy (eV) | Levels round the gap (eV) |
| --- | --- | --- | --- | --- | --- | --- | --- | --- |
| VASP | supercell | pbesol | 300 eV | 84 | one point |  | −272.71187 | −0.325 −0.225 2.823 2.944 |
| VASP | supercell | pbesol | 300 eV | 84 | one point | -1 | −274.53506 | 0.091 0.266 2.717 2.878 |
| VASP | supercell | pbesol | 300 eV | 84 | one point | -1 | −273.85293 | 0.384 0.836 2.608 2.756 |
| VASP | supercell | pbesol | 300 eV | 84 | one point | -1 | −273.84744 | 0.410 0.857 2.615 2.765 |
| VASP | supercell | pbesol | 300 eV | 84 | one point | +1 | −274.54926 | −0.824 −0.809 0.094 2.147 |
| VASP | supercell | pbesol | 300 eV | 84 | one point | +1 | −274.54165 | −0.824 −0.809 0.096 2.172 |
| VASP | supercell | pbesol | 300 eV | 84 | one point | +1 | −275.16905 | −0.775 −0.647 1.882 2.077 |
| VASP | supercell | pbesol | 300 eV | 84 | one point | -1 | −272.65160 | 0.449 1.529 2.695 2.856 |
| VASP | supercell | pbesol | 300 eV | 84 | one point |  | −274.65458 | −0.396 −0.241 2.756 2.884; −0.442 −0.353 0.052 2.764 |
| VASP | supercell | pbesol | 300 eV | 84 | one point |  | −273.60532 | −0.104 1.225 2.449 2.724; −0.333 −0.075 1.806 2.469 |
| VASP | supercell | pbesol | 300 eV | 84 | one point |  | −274.65454 | −0.425 −0.267 2.733 2.892; −0.466 −0.380 0.021 2.741 |
| VASP | supercell | r2scan+rvv10 | 420 eV | 84 | one point |  | −930.68999 | −0.133 −0.015 3.429 3.518 |
| VASP | supercell | r2scan+rvv10 | 420 eV | 84 | one point | -1 | −928.88230 | 0.304 0.492 3.407 3.518 |
| VASP | supercell | r2scan+rvv10 | 420 eV | 84 | one point | +1 | −929.86550 | −0.632 −0.584 2.419 2.649 |
| VASP | supercell | r2scan+rvv10 | 420 eV | 84 | one point |  | −929.29765 | −0.224 −0.094 3.354 3.494; −0.261 −0.141 0.470 3.361 |
| VASP | supercell distorted for a carrier | pbesol | 300 eV | 84 | one point | -1 | −274.03163 | 0.528 1.212 2.688 2.848 |
| VASP | supercell distorted for a carrier | pbesol | 300 eV | 84 | one point | -1 | −273.35744 | 1.283 2.187 2.669 2.824 |
| VASP | supercell distorted for a carrier | pbesol | 300 eV | 84 | one point | -1 | −274.04003 | 0.479 1.206 2.685 2.845 |
| VASP | supercell distorted for a carrier | r2scan+rvv10 | 420 eV | 84 | one point | -1 | −927.51366 | 1.647 2.492 3.354 3.461 |
| VASP | supercell | pbesol | 300 eV | 84 | one point | -1 | −274.53605 | 0.063 0.218 2.731 2.890 |
| VASP | supercell | pbesol | 300 eV | 84 | one point |  | −272.71216 | −0.317 −0.218 2.818 2.934 |
